# A search for the whole electrode reaction for S1: CeV3SbF20

Its self-consistent runs, the preliminary ones and those for corrections included. Energies and band edges depend on the cutoff and k-points, and different programs and functionals share no zero
| Program | Functional | Cutoff (eV) | Cell | Å³/atom | k-points | Energy (eV) | Pressure (GPa) | Largest force (eV/Å) |
| --- | --- | --- | --- | --- | --- | --- | --- | --- |
| VASP | r2scan+rvv10 (spin) | 500 | Sb1F5 | 14.772 | 11 | −53.83589 |  | 0.1006 |
| VASP | r2scan+rvv10 | 600 | Sb1F5 | 13.246 | 9 | −53.86921 | −0.037 | 0.0068 |
| VASP | r2scan+rvv10 | 600 | Sb1F5 | 13.246 | 42 | −53.87094 | 0.016 | 0.0086 |
| VASP | r2scan+rvv10 (spin) | 500 | Sb16F64 | 15.546 | 4 | −784.14560 |  | 0.1457 |
| VASP | r2scan+rvv10 | 600 | Sb16F64 | 15.085 | 3 | −783.97351 | 0.046 | 0.0108 |
| VASP | r2scan+rvv10 | 600 | Sb16F64 | 15.085 | 9 | −783.97576 | 0.038 | 0.0107 |
| VASP | r2scan+rvv10 (spin) | 500 | V2F8 | 12.833 | 16 | −85.36349 |  | 0.4376 |
| VASP | r2scan+rvv10 (spin) | 600 | V2F8 | 11.939 | 10 | −85.44828 | 0.031 | 0.0085 |
| VASP | r2scan+rvv10 | 500 | V2F8 | 11.939 | 16 | −84.23729 |  | 0.2111 |
| VASP | r2scan+rvv10 (spin) | 500 | V2F8 | 11.939 | 16 | −85.43526 |  | 0.0110 |
| VASP | r2scan+rvv10 (spin) | 500 | V2F8 | 11.939 | 16 | −85.44692 |  | 0.0308 |
| VASP | r2scan+rvv10 (spin) | 500 | V4F16 | 11.939 | 8 | −170.87920 |  | 0.0230 |
| VASP | r2scan+rvv10 (spin) | 500 | V2F8 | 11.939 | 16 | −85.42978 |  | 0.0276 |
| VASP | r2scan+rvv10 (spin) | 500 | V4F16 | 11.939 | 8 | −170.90248 |  | 0.0382 |
| VASP | r2scan+rvv10 (spin) | 500 | V4F16 | 11.939 | 10 | −170.87105 |  | 0.0351 |
| VASP | r2scan+rvv10 (spin) | 500 | V2F8 | 11.939 | 16 | −85.43452 |  | 0.0120 |
| VASP | r2scan+rvv10 (spin) | 600 | V4F16 | 11.939 | 30 | −170.92324 | −0.018 | 0.0387 |
| VASP | r2scan+rvv10 (spin) | 500 | Li1F1 | 8.176 | 20 | −13.27824 |  | 0.0000 |
| VASP | r2scan+rvv10 | 600 | Li1F1 | 7.865 | 16 | −13.28396 | 0.098 | 0.0000 |
| VASP | r2scan+rvv10 | 600 | Li1F1 | 7.865 | 56 | −13.28395 | −0.220 | 0.0000 |
| VASP | r2scan+rvv10 (spin) | 500 | V6Sb2 | 14.793 | 8 | −147.73631 |  | 0.0000 |
| VASP | r2scan+rvv10 | 600 | V6Sb2 | 14.636 | 8 | −147.82982 | 0.299 | 0.0000 |
| VASP | r2scan+rvv10 (spin) | 500 | V6Sb2 | 14.636 | 19 | −147.72960 |  | 0.0000 |
| VASP | r2scan+rvv10 | 500 | V6Sb2 | 14.636 | 19 | −147.72960 |  | 0.0000 |
| VASP | r2scan+rvv10 (spin) | 500 | V6Sb2 | 14.636 | 35 | −147.72509 |  | 0.0053 |
| VASP | r2scan+rvv10 (spin) | 500 | V6Sb2 | 14.636 | 39 | −147.72626 |  | 0.0027 |
| VASP | r2scan+rvv10 | 600 | V6Sb2 | 14.636 | 28 | −147.81107 | 0.264 | 0.0000 |
